# A molecule's splitting by DFT for S3: TlPd2Cl5

Its self-consistent runs, the preliminary ones and those for corrections included. Energies and band edges depend on the cutoff and k-points, and different programs and functionals share no zero. A gap that is reported also takes in k-points off these meshes
| Program | Functional | Cutoff (eV) | Cell | Å³/atom | k-points | Energy (eV) | Band edges on its mesh (eV) | Pressure (GPa) | Largest force (eV/Å) |
| --- | --- | --- | --- | --- | --- | --- | --- | --- | --- |
| Our DFT code | r2scan | 500 | Tl2Pd4Cl10 | 23.811 | 18 | −61708.19206 | 5.4679 6.6063 | 1.077 | 0.0195 |
| Our DFT code | r2scan | 500 | Tl2Pd4Cl10 | 25.088 | 18 | −61708.25626 | 4.8205 5.9864 | −0.001 | 0.0007 |
| Our DFT code | r2scan | 500 | Tl2Pd4Cl10 | 25.088 | 61 | −61708.25634 | 4.8047 5.9266 | −0.001 | 0.0009 |
| Our DFT code | r2scan | 500 | Cl20Pd8Tl4 | 49.319 | 4 | −123416.06437 | −0.7396 0.5881 | −0.011 | 0.0119 |
| Our DFT code | r2scan | 500 | H2 | 975.000 | 1 | −31.89127 | −10.8019 0.0807 | 0.000 | 0.0089 |
| Our DFT code | r2scan | 500 | Cl20Pd8Tl4H2 | 46.418 | 4 | −123444.98716 |  | 0.136 | 0.3626 |
| Our DFT code | r2scan | 500 | Cl20Pd8Tl4 | 49.319 | 4 | −123416.06438 | −0.7396 0.5880 | −0.011 | 0.0119 |
| Our DFT code | r2scan | 500 | Cl20Pd8Tl4H2 | 46.418 | 4 | −123445.00180 | 0.1356 0.6149 | 0.121 | 0.2840 |
| Our DFT code | r2scan | 500 | Cl20Pd8Tl4H2 | 46.418 | 4 | −123445.01176 | 0.1875 0.5778 | 0.110 | 0.2754 |
| Our DFT code | r2scan | 500 | Cl20Pd8Tl4H2 | 46.418 | 4 | −123445.01440 | 0.1939 0.5904 | 0.118 | 0.2536 |
| Our DFT code | r2scan | 500 | Cl20Pd8Tl4H2 | 46.418 | 4 | −123445.02541 | 0.1982 0.5960 | 0.106 | 0.2540 |
| Our DFT code | r2scan | 500 | Cl20Pd8Tl4H2 | 46.418 | 4 | −123445.05104 | 0.3086 0.5685 | 0.098 | 0.2909 |
| Our DFT code | r2scan | 500 | Cl20Pd8Tl4H2 | 46.418 | 4 | −123445.09132 |  | 0.086 | 0.4028 |
| Our DFT code | r2scan | 500 | Cl20Pd8Tl4H2 | 46.418 | 4 | −123445.07147 |  | 0.039 | 0.4305 |
| Our DFT code | r2scan | 500 | Cl20Pd8Tl4H2 | 46.418 | 4 | −123445.10247 |  | 0.151 | 0.5077 |
| Our DFT code | r2scan | 500 | Cl20Pd8Tl4H2 | 46.418 | 4 | −123447.97799 | −0.7111 0.6171 | −0.011 | 0.0188 |
| Our DFT code | r2scan | 500 | Cl20Pd8Tl4H2 | 46.418 | 4 | −123447.97581 | −0.7103 0.6180 | −0.006 | 0.0439 |
| Our DFT code | r2scan | 500 | Cl20Pd8Tl4H2 | 46.418 | 4 | −123447.96821 | −0.7096 0.6188 | 0.000 | 0.0755 |
| Our DFT code | r2scan | 500 | Cl20Pd8Tl4H2 | 46.418 | 4 | −123447.97313 | −0.7097 0.6218 | −0.012 | 0.0367 |
| Our DFT code | r2scan | 500 | Cl20Pd8Tl4H2 | 46.418 | 4 | −123447.96964 | −0.7133 0.6204 | −0.022 | 0.0971 |
| Our DFT code | r2scan | 500 | Cl20Pd8Tl4H2 | 46.418 | 4 | −123447.96650 | −0.7110 0.6176 | −0.002 | 0.0597 |
| Our DFT code | r2scan | 500 | Cl20Pd8Tl4H2 | 46.418 | 4 | −123447.96394 | −0.7084 0.6272 | −0.014 | 0.0717 |
| Our DFT code | r2scan | 500 | Cl20Pd8Tl4H2 | 46.418 | 4 | −123447.96327 | −0.7118 0.6174 | −0.016 | 0.0609 |
| Our DFT code | r2scan | 500 | Cl20Pd8Tl4H2 | 46.418 | 4 | −123446.97733 | −0.6925 0.3442 | 0.004 | 0.3690 |
